# Phonons of NO2 in DFT: MnSnN6O18

Calculated with VASP (r²SCAN+rVV10) and phonopy.

## The displacements

| Run | Atom | Displacement (Å) | Energy above the undisplaced cell (meV) | Restoring force over displacement (eV/Å²) | Electronic steps |
| --- | --- | --- | --- | --- | --- |
| 1 | N 1 | 0.0082 0.0163 −0.0082 | 22.09 | 92.085 | 11 |
| 2 | O 25 | −0.0141 0.0000 0.0141 | 5.60 | 10.129 | 12 |
| 3 | O 25 | 0.0000 0.0141 −0.0141 | 6.98 | 20.891 | 10 |
| 4 | N 1 | −0.0082 −0.0163 0.0082 | 20.79 | 85.363 | 11 |
| 5 | O 25 | 0.0141 0.0000 −0.0141 | 6.00 | 10.747 | 11 |
| 6 | O 25 | 0.0000 −0.0141 0.0141 | 6.52 | 20.773 | 10 |

## The run that the report quotes

```
DAV:   5    -0.508567761227E+03    0.20738E-04   -0.18504E-03   816   0.248E-01    0.695E-02
DAV:   6    -0.508567813284E+03   -0.52058E-04   -0.35130E-04   832   0.847E-02    0.310E-02
DAV:   7    -0.508567813342E+03   -0.57295E-07   -0.42632E-05   824   0.370E-02    0.909E-03
DAV:   8    -0.508567801961E+03    0.11380E-04   -0.88879E-06   576   0.115E-02    0.380E-03
DAV:   9    -0.508567795142E+03    0.68197E-05   -0.10298E-06   368   0.706E-03    0.164E-03
DAV:  10    -0.508567792563E+03    0.25782E-05   -0.68962E-07   368   0.393E-03    0.811E-04
DAV:  11    -0.508567790912E+03    0.16515E-05   -0.36775E-07   368   0.332E-03
   1 F= -.50856779E+03 E0= -.50856779E+03  d E =-.240121E-21
```

```
  FREE ENERGIE OF THE ION-ELECTRON SYSTEM (eV)
  ---------------------------------------------------
  free  energy   TOTEN  =      -508.56779091 eV

  energy  without entropy=     -508.56779091  energy(sigma->0) =     -508.56779091
 POSITION                                       TOTAL-FORCE (eV/Angst)
 -----------------------------------------------------------------------------------
     -3.79188      3.81637      6.69769        -0.105642     -1.987857      0.456294
     -0.00000      7.60008      2.90581         0.000930      0.001958      0.025689
      3.80004     11.40012     -0.89423         0.000664      0.004416      0.025616
     -0.00000      7.60008     -4.69427         0.000256      0.002237      0.025741
      0.89423     11.40012     -3.80004        -0.020934     -0.000750     -0.004719
      4.69427      7.60008      0.00000        -0.022930      0.003498      0.015448
     -6.70585      3.80004      3.80004        -0.030207     -0.000341     -0.004276
     -2.90581      7.60008      0.00000        -0.029214      0.003684     -0.007846
     -0.00000      4.69427      0.00000        -0.007962     -0.036111     -0.001729
      3.80004      8.49431     -3.80004        -0.000088     -0.015225     -0.002801
      0.00000     12.29435     -0.00000         0.012126     -0.035917     -0.001559
     -3.80004      0.89423      3.80004         0.000125     -0.020322      0.002021
     -0.00000      2.90581      0.00000         0.014481      0.016837      0.000957
     -3.80004      6.70585      3.80004        -0.000906      0.042544     -0.004538
     -0.00000     10.50589      0.00000        -0.012224      0.016420      0.001195
      3.80004     14.30593     -3.80004        -0.000985      0.028281      0.000914
     -0.89423      3.80004      3.80004         0.032692     -0.001002     -0.006868
      2.90581      7.60008      0.00000         0.023386      0.002591      0.017593
      6.70585     11.40012     -3.80004         0.022817     -0.001477     -0.001887
     -4.69427      7.60008     -0.00000         0.029923      0.003153     -0.005461
      3.80004     11.40012     -6.70585         0.055234      0.046760     -0.122434
      0.00000      7.60008      4.69427         0.000303      0.004376     -0.026906
     -3.80004      3.80004      0.89423        -0.000560     -0.001325     -0.027425
     -0.00000      7.60008     -2.90581        -0.001532      0.003228     -0.026901
     -3.80004      2.70501      6.24879         0.043122      0.695171      0.152825
      0.00000      6.50505      2.44875        -0.000381     -0.005229      0.013052
      3.80004     10.30509     -1.35129        -0.000383     -0.006885      0.012711
     -0.00000      6.50505     -5.15133        -0.000388     -0.005445      0.012941
     -2.44875      7.60008      1.09503        -0.010039      0.000161      0.006243
      1.35129     11.40012     -2.70501        -0.013509      0.000045      0.003671
      5.15133      7.60008      1.09503        -0.014170      0.001427     -0.003398
     -6.24879      3.80004      4.89507        -0.008470      0.003997      0.006546
      2.70501      8.95137     -3.80004        -0.000421     -0.018526      0.001189
     -1.09503     12.75141      0.00000        -0.012369     -0.005060     -0.002065
     -4.89507      1.35129      3.80004        -0.002813     -0.014905     -0.001616
     -1.09503      5.15133      0.00000        -0.001079     -0.009603      0.001473
      1.35129     11.40012     -4.89507        -0.016283      0.000150      0.000915
      5.15133      7.60008     -1.09503        -0.010185     -0.001917     -0.010890
     -6.24879      3.80004      2.70501        -0.010758      0.000700     -0.002788
     -2.44875      7.60008     -1.09503        -0.012919     -0.000628      0.000603
      1.09503      2.44875      0.00000        -0.005068      0.020216      0.000431
     -2.70501      6.24879      3.80004         0.008453      0.005953      0.002369
      1.09503     10.04883     -0.00000         0.009599      0.015016     -0.000615
      4.89507     13.84887     -3.80004         0.005481      0.010991     -0.000276
     -1.35129      3.80004      2.70501         0.009933      0.000582     -0.000873
      2.44875      7.60008     -1.09503         0.009653     -0.002650     -0.011240
      6.24879     11.40012     -4.89507         0.014084     -0.000086     -0.000676
     -5.15133      7.60008     -1.09503         0.012155     -0.000149     -0.000025
     -4.89507      6.24879      3.80004        -0.007670      0.005418      0.002911
     -1.09503     10.04883      0.00000         0.004682      0.019046      0.001101
      2.70501     13.84887     -3.80004        -0.004929      0.010623      0.000626
     -1.09503      2.44875      0.00000        -0.010906      0.013576     -0.000167
      1.09503      5.15133      0.00000         0.011389     -0.004802     -0.002570
      4.89507      8.95137     -3.80004         0.000661     -0.017333      0.000312
      1.09503     12.75141     -0.00000        -0.000766     -0.009369      0.000924
     -2.70501      1.35129      3.80004         0.002839     -0.013907     -0.002259
     -5.15133      7.60008      1.09503         0.010422     -0.000139      0.006245
     -1.35129      3.80004      4.89507         0.008309      0.003928      0.007410
      2.44875      7.60008      1.09503         0.014540      0.001357     -0.003259
      6.24879     11.40012     -2.70501         0.013311     -0.000205      0.003615
      3.80004     10.30509     -6.24879        -0.013642      0.008153     -0.035201
      0.00000      6.50505      5.15133        -0.001284     -0.006260     -0.011042
     -3.80004      2.70501      1.35129        -0.000246     -0.004357     -0.011810
     -0.00000      6.50505     -2.44875         0.000774     -0.005813     -0.011174
     -0.00000      8.69511     -5.15133        -0.000040      0.002973      0.012655
     -3.80004      4.89507      6.24879         0.031483      1.159868     -0.511228
     -0.00000      8.69511      2.44875         0.000491      0.002999      0.012722
      3.80004     12.49515     -1.35129         0.000215      0.001250      0.013166
     -0.00000      8.69511     -2.44875         0.001113      0.003161     -0.013329
      3.80004     12.49515     -6.24879        -0.013724      0.059577      0.059517
     -0.00000      8.69511      5.15133        -0.000396      0.002571     -0.013559
     -3.80004      4.89507      1.35129         0.000375      0.004699     -0.012232
 -----------------------------------------------------------------------------------
    total drift:                                0.000201      0.000720     -0.000364
```

## Frequencies at the wave vectors that the supercell holds, in THz

(0.500, 0.500, 0.500): 1.53 1.53 1.53 1.90 1.90 1.90 2.07 2.07 2.07 3.34 3.34 3.34 3.47 3.47 3.47 3.94 3.94 4.19 4.19 4.19 5.86 7.47 7.47 7.47 9.13 9.13 9.53 12.80 12.80 12.80 15.31 15.31 15.31 20.47 20.47 20.47 22.43 22.43 22.43 25.48 25.48 25.63 39.07 39.07 39.07 43.74 43.83 43.83 54.18 54.18 54.18 55.07 55.07 55.07

(−0.250, −0.250, −0.250): 1.69 1.69 2.09 2.09 2.09 2.30 2.30 2.30 2.81 2.98 2.98 2.98 3.48 3.48 3.48 3.51 3.51 4.51 4.79 4.79 4.79 7.47 7.47 7.47 9.27 9.27 9.27 12.83 12.83 12.83 15.31 15.31 15.31 20.47 20.47 20.47 21.98 21.98 23.43 25.50 25.50 25.50 38.65 38.65 40.26 43.78 43.78 43.78 53.94 53.94 53.94 55.41 55.41 55.41

Further known sources of error: the electrons' incomplete convergence; the phonons' missing dipole–dipole term.
